# More states and competing phases in DFT: HgXe2F6

DFT here is VASP in r²SCAN+rVV10.

S9, as DFT relaxed it:
Pm; a 3.947, b 4.286, c 58.978, α 90.0, β 91.0, γ 90.0
Hg 1b 0.478 0.500 0.978
Hg 1b 0.459 0.500 0.887
Hg 1a 0.969 0.000 0.932
Hg 1b 0.438 0.500 0.796
Hg 1a 0.948 0.000 0.841
Hg 1b 0.121 0.500 0.684
Xe 1a 0.309 0.000 0.391
Xe 1b 0.823 0.500 0.450
Xe 1b 0.763 0.500 0.211
Xe 1a 0.276 0.000 0.271
Xe 1b 0.792 0.500 0.331
Xe 1a 0.233 0.000 0.032
Xe 1b 0.736 0.500 0.092
Xe 1a 0.248 0.000 0.152
Xe 1a 0.339 0.000 0.510
Xe 1a 0.777 0.000 0.740
Xe 1b 0.853 0.500 0.570
Xe 1a 0.360 0.000 0.630
F 1a 0.303 0.000 0.356
F 1b 0.802 0.500 0.365
F 1b 0.815 0.500 0.416
F 1a 0.315 0.000 0.425
F 1a 0.330 0.000 0.476
F 1b 0.831 0.500 0.485
F 1b 0.757 0.500 0.177
F 1a 0.258 0.000 0.186
F 1a 0.272 0.000 0.237
F 1b 0.768 0.500 0.246
F 1b 0.781 0.500 0.297
F 1a 0.279 0.000 0.305
F 1a 0.253 0.000 0.998
F 1b 0.813 0.500 0.004
F 1b 0.730 0.500 0.058
F 1a 0.227 0.000 0.066
F 1a 0.239 0.000 0.117
F 1b 0.741 0.500 0.126
F 1b 0.040 0.500 0.864
F 1a 0.540 0.000 0.864
F 1a 0.562 0.000 0.955
F 1b 0.874 0.500 0.910
F 1b 0.069 0.500 0.955
F 1a 0.373 0.000 0.909
F 1a 0.979 0.000 0.709
F 1b 0.494 0.500 0.707
F 1b 0.040 0.500 0.774
F 1a 0.567 0.000 0.771
F 1a 0.351 0.000 0.818
F 1b 0.838 0.500 0.819
F 1b 0.849 0.500 0.536
F 1a 0.349 0.000 0.544
F 1a 0.363 0.000 0.596
F 1b 0.857 0.500 0.604
F 1b 0.792 0.500 0.658
F 1a 0.346 0.000 0.664
Hg has 2 F at 2.00–2.11 Å; Xe has 2 F at 2.01–2.03 Å.

The relaxation of S9 on the coarser k-mesh, printed by the script:
step   energy/eV  volume/Å³  force/(eV/Å)  pressure/GPa  cycles
   1  -725.07073   1005.334        0.4834         1.274       9
   2  -725.04772    985.773        0.4829         1.834      12
   3  -725.21811   1000.318        0.1141         0.332      11
   4  -725.22838    998.554         0.084        -0.019      15
   5  -725.23192    998.084        0.0564        -0.101      12
   6  -725.23304     998.03        0.0691         0.011      12
   7  -725.23771    997.776        0.0324         0.028      12

VASP's OSZICAR for S9, on the final 6×6×1 k-mesh:
       N       E                     dE             d eps       ncg     rms          rms(c)
DAV:   1    -0.725474024228E+03   -0.72547E+03   -0.90168E+00 12795   0.137E+01    0.370E+00
DAV:   2    -0.725309319638E+03    0.16470E+00   -0.93367E-01 14625   0.577E+00    0.193E+00
DAV:   3    -0.725302850582E+03    0.64691E-02   -0.17627E-01 14355   0.174E+00    0.114E+00
DAV:   4    -0.725303157760E+03   -0.30718E-03   -0.44681E-02 14565   0.125E+00    0.490E-01
DAV:   5    -0.725302344676E+03    0.81308E-03   -0.27754E-03 14205   0.287E-01    0.238E-01
DAV:   6    -0.725302047306E+03    0.29737E-03   -0.28052E-03 14535   0.295E-01    0.807E-02
DAV:   7    -0.725302102154E+03   -0.54848E-04   -0.22746E-04 13320   0.579E-02    0.420E-02
DAV:   8    -0.725302099018E+03    0.31360E-05   -0.19723E-05  6735   0.390E-02
   1 F= -.72530210E+03 E0= -.72530210E+03  d E =-.486263E-71

S10, as DFT relaxed it:
Pm; a 3.977, b 4.236, c 58.891, α 90.0, β 90.2, γ 90.0
Hg 1a 0.460 0.000 0.981
Hg 1b 0.943 0.500 0.270
Hg 1a 0.458 0.000 0.890
Hg 1b 0.957 0.500 0.936
Hg 1a 0.456 0.000 0.799
Hg 1b 0.959 0.500 0.844
Xe 1b 0.150 0.500 0.385
Xe 1a 0.656 0.000 0.445
Xe 1a 0.237 0.000 0.216
Xe 1a 0.648 0.000 0.325
Xe 1b 0.721 0.500 0.036
Xe 1a 0.231 0.000 0.096
Xe 1b 0.734 0.500 0.155
Xe 1b 0.166 0.500 0.505
Xe 1b 0.196 0.500 0.744
Xe 1a 0.676 0.000 0.564
Xe 1b 0.182 0.500 0.624
Xe 1a 0.686 0.000 0.684
F 1b 0.148 0.500 0.351
F 1a 0.645 0.000 0.359
F 1a 0.650 0.000 0.410
F 1b 0.150 0.500 0.419
F 1b 0.158 0.500 0.470
F 1a 0.660 0.000 0.479
F 1a 0.238 0.000 0.181
F 1b 0.735 0.500 0.190
F 1b 0.709 0.500 0.241
F 1a 0.231 0.000 0.250
F 1a 0.655 0.000 0.290
F 1b 0.178 0.500 0.300
F 1b 0.697 0.500 0.001
F 1a 0.145 0.000 0.008
F 1a 0.228 0.000 0.061
F 1b 0.735 0.500 0.070
F 1b 0.732 0.500 0.121
F 1a 0.233 0.000 0.130
F 1a 0.870 0.000 0.867
F 1b 0.369 0.500 0.867
F 1b 0.547 0.500 0.913
F 1a 0.046 0.000 0.913
F 1a 0.862 0.000 0.958
F 1b 0.371 0.500 0.958
F 1b 0.182 0.500 0.710
F 1a 0.689 0.000 0.718
F 1a 0.772 0.000 0.772
F 1b 0.220 0.500 0.779
F 1b 0.545 0.500 0.822
F 1a 0.054 0.000 0.821
F 1a 0.670 0.000 0.530
F 1b 0.173 0.500 0.539
F 1b 0.179 0.500 0.590
F 1a 0.681 0.000 0.599
F 1a 0.683 0.000 0.650
F 1b 0.185 0.500 0.659
Hg has 2 to 6 F at 1.98–2.53 Å; Xe has 2 F at 2.01–2.04 Å.

The relaxation of S10 on the coarser k-mesh, printed by the script:
step   energy/eV  volume/Å³  force/(eV/Å)  pressure/GPa  cycles
   1   -725.0886   1000.494         0.407         1.286       8
   2  -725.07467   1013.712        0.4018         0.982      10
   3   -725.2069    994.634        0.2045         0.706      12
   4  -725.24535    997.082        0.0753        -0.184      12
   5  -725.25201    991.945        0.0699        -0.061      11
   6  -725.24915    990.003        0.0577         0.089      13
   7  -725.25683    992.132        0.0184          0.03      12

VASP's OSZICAR for S10, on the final 6×6×1 k-mesh:
       N       E                     dE             d eps       ncg     rms          rms(c)
DAV:   1    -0.725494271368E+03   -0.72549E+03   -0.90019E+00 12780   0.137E+01    0.368E+00
DAV:   2    -0.725328286768E+03    0.16598E+00   -0.92072E-01 14685   0.571E+00    0.193E+00
DAV:   3    -0.725321284552E+03    0.70022E-02   -0.17450E-01 14370   0.173E+00    0.113E+00
DAV:   4    -0.725321769369E+03   -0.48482E-03   -0.46347E-02 14550   0.127E+00    0.480E-01
DAV:   5    -0.725320726638E+03    0.10427E-02   -0.28630E-03 14130   0.301E-01    0.225E-01
DAV:   6    -0.725320493128E+03    0.23351E-03   -0.25034E-03 14865   0.280E-01    0.846E-02
DAV:   7    -0.725320556623E+03   -0.63495E-04   -0.20126E-04 12720   0.546E-02    0.422E-02
DAV:   8    -0.725320552638E+03    0.39846E-05   -0.21138E-05  6630   0.408E-02
   1 F= -.72532055E+03 E0= -.72532055E+03  d E =-.349528E-14

S14, as DFT relaxed it:
Pm; a 3.953, b 4.210, c 39.295, α 90.0, β 90.7, γ 90.0
Hg 1a 0.747 0.000 0.645
Hg 1b 0.113 0.500 0.576
Hg 1a 0.481 0.000 0.508
Hg 1b 0.848 0.500 0.439
Xe 1a 0.537 0.000 0.817
Xe 1a 0.550 0.000 0.997
Xe 1b 0.020 0.500 0.727
Xe 1b 0.045 0.500 0.907
Xe 1a 0.556 0.000 0.177
Xe 1a 0.576 0.000 0.357
Xe 1b 0.061 0.500 0.267
Xe 1b 0.053 0.500 0.087
F 1b 0.037 0.500 0.778
F 1a 0.056 0.000 0.542
F 1a 0.547 0.000 0.945
F 1b 0.992 0.500 0.675
F 1b 0.679 0.500 0.609
F 1b 0.050 0.500 0.958
F 1a 0.440 0.000 0.686
F 1a 0.545 0.000 0.868
F 1a 0.528 0.000 0.766
F 1a 0.162 0.000 0.612
F 1b 0.041 0.500 0.855
F 1b 0.537 0.500 0.542
F 1b 0.065 0.500 0.318
F 1a 0.553 0.000 0.048
F 1a 0.915 0.000 0.475
F 1b 0.059 0.500 0.215
F 1b 0.054 0.500 0.138
F 1b 0.432 0.500 0.472
F 1a 0.557 0.000 0.228
F 1a 0.602 0.000 0.409
F 1a 0.561 0.000 0.306
F 1a 0.555 0.000 0.126
F 1b 0.154 0.500 0.398
F 1b 0.052 0.500 0.036
Hg has 2 or 7 F at 2.03–2.57 Å; Xe has 2 F at 2.01–2.04 Å.

The relaxation of S14 on the coarser k-mesh, printed by the script:
step   energy/eV  volume/Å³  force/(eV/Å)  pressure/GPa  cycles
   1  -483.42061    661.782        0.3916         1.333      10
   2  -483.40183    675.095        0.3798         0.872      13
   3  -483.52059    657.525        0.1546         0.436      18
   4  -483.53548    656.456        0.0553        -0.057      18
   5  -483.53801    652.874        0.0631        -0.081      28
   6  -483.54219    652.251        0.0401         0.056      12
   7   -483.5453    653.928        0.0224        -0.014      12

VASP's OSZICAR for S14, on the final 6×6×1 k-mesh:
       N       E                     dE             d eps       ncg     rms          rms(c)
DAV:   1    -0.483646324677E+03   -0.48365E+03   -0.60678E+00  8324   0.158E+01    0.255E+00
DAV:   2    -0.483601073657E+03    0.45251E-01   -0.49000E-01  9584   0.486E+00    0.174E+00
DAV:   3    -0.483592972502E+03    0.81012E-02   -0.11283E-01  9340   0.185E+00    0.766E-01
DAV:   4    -0.483593440290E+03   -0.46779E-03   -0.20895E-02  9560   0.111E+00    0.428E-01
DAV:   5    -0.483593605133E+03   -0.16484E-03   -0.24990E-03  9336   0.288E-01    0.185E-01
DAV:   6    -0.483593647536E+03   -0.42403E-04   -0.10583E-03  9504   0.235E-01    0.781E-02
DAV:   7    -0.483593628420E+03    0.19116E-04   -0.10681E-04  8458   0.911E-02    0.262E-02
DAV:   8    -0.483593622306E+03    0.61149E-05   -0.44460E-05  6752   0.490E-02
   1 F= -.48359362E+03 E0= -.48359362E+03  d E =-.434828E-96

S15, as DFT relaxed it:
Cm; a 58.677, b 4.290, c 3.957, α 90.0, β 90.3, γ 90.0
Hg 2a 0.488 0.500 0.450
Hg 2a 0.443 0.000 0.944
Hg 2a 0.397 0.500 0.437
Xe 2a 0.103 0.000 0.689
Xe 2a 0.043 0.500 0.196
Xe 2a 0.283 0.500 0.188
Xe 2a 0.223 0.000 0.688
Xe 2a 0.163 0.500 0.187
Xe 2a 0.343 0.000 0.686
F 2a 0.137 0.000 0.688
F 2a 0.128 0.500 0.185
F 2a 0.077 0.500 0.183
F 2a 0.068 0.000 0.689
F 2a 0.015 0.000 0.780
F 2a 0.008 0.500 0.224
F 2a 0.317 0.500 0.190
F 2a 0.308 0.000 0.695
F 2a 0.257 0.000 0.691
F 2a 0.248 0.500 0.187
F 2a 0.197 0.500 0.190
F 2a 0.188 0.000 0.684
F 2a 0.465 0.000 0.537
F 2a 0.465 0.500 0.046
F 2a 0.420 0.500 0.841
F 2a 0.420 0.000 0.350
F 2a 0.377 0.000 0.664
F 2a 0.371 0.500 0.107
Hg has 2 F at 2.02–2.10 Å; Xe has 2 F at 2.02–2.03 Å.

The relaxation of S15 on the coarser k-mesh, printed by the script:
step   energy/eV  volume/Å³  force/(eV/Å)  pressure/GPa  cycles
   1  -362.51879    501.684        0.3967         1.313       8
   2  -362.50697    511.774        0.3857         0.871      12
   3  -362.58921    499.954        0.1004         0.321      11
   4  -362.59398    498.726        0.0631        -0.066      12
   5  -362.59711    497.998        0.0298        -0.026      12

VASP's OSZICAR for S15, on the final 6×6×1 k-mesh:
       N       E                     dE             d eps       ncg     rms          rms(c)
DAV:   1    -0.362665529407E+03   -0.36267E+03   -0.45043E+00  7817   0.160E+01    0.225E+00
DAV:   2    -0.362636483306E+03    0.29046E-01   -0.36991E-01  8944   0.542E+00    0.153E+00
DAV:   3    -0.362629707145E+03    0.67762E-02   -0.75885E-02  9099   0.191E+00    0.696E-01
DAV:   4    -0.362630463995E+03   -0.75685E-03   -0.14275E-02  9096   0.935E-01    0.373E-01
DAV:   5    -0.362630698662E+03   -0.23467E-03   -0.19574E-03  8968   0.297E-01    0.164E-01
DAV:   6    -0.362630721425E+03   -0.22763E-04   -0.68839E-04  8872   0.275E-01    0.600E-02
DAV:   7    -0.362630717329E+03    0.40962E-05   -0.69121E-05  8504   0.110E-01
   1 F= -.36263072E+03 E0= -.36263072E+03  d E =-.155453E-53

S18, as DFT relaxed it:
P1; a 3.994, b 4.109, c 58.965, α 90.5, β 90.7, γ 90.1
Hg 0.362 0.493 0.124
Hg 0.869 0.990 0.080
Hg 0.670 0.877 0.263
Hg 0.209 0.383 0.218
Hg 0.706 0.853 0.174
Hg 0.188 0.384 0.309
Xe 0.511 0.922 0.604
Xe 0.994 0.414 0.544
Xe 0.133 0.481 0.026
Xe 0.066 0.445 0.785
Xe 0.545 0.937 0.725
Xe 0.026 0.429 0.664
Xe 0.618 0.971 0.965
Xe 0.102 0.462 0.905
Xe 0.585 0.953 0.845
Xe 0.485 0.906 0.484
Xe 0.979 0.399 0.424
Xe 0.467 0.891 0.363
F 0.017 0.424 0.630
F 0.520 0.925 0.638
F 0.003 0.420 0.578
F 0.500 0.918 0.570
F 0.488 0.910 0.518
F 0.987 0.408 0.510
F 0.073 0.450 0.819
F 0.571 0.949 0.811
F 0.559 0.941 0.759
F 0.056 0.440 0.750
F 0.034 0.434 0.699
F 0.530 0.933 0.690
F 0.629 0.976 0.999
F 0.129 0.475 0.991
F 0.108 0.468 0.939
F 0.607 0.967 0.931
F 0.597 0.958 0.879
F 0.095 0.457 0.871
F 0.650 0.017 0.140
F 0.166 0.535 0.158
F 0.304 0.993 0.101
F 0.829 0.494 0.104
F 0.128 0.488 0.060
F 0.572 0.987 0.052
F 0.107 0.881 0.286
F 0.599 0.381 0.286
F 0.721 0.372 0.240
F 0.225 0.868 0.241
F 0.203 0.897 0.196
F 0.699 0.382 0.194
F 0.983 0.405 0.458
F 0.482 0.903 0.450
F 0.478 0.895 0.397
F 0.975 0.393 0.390
F 0.896 0.389 0.337
F 0.446 0.887 0.329
Hg has 2 to 8 F at 2.03–2.59 Å; Xe has 2 F at 2.01–2.04 Å.

The relaxation of S18 on the coarser k-mesh, printed by the script:
step   energy/eV  volume/Å³  force/(eV/Å)  pressure/GPa  cycles
   1   -725.1859    972.847        0.4013         1.449      10
   2  -725.16481     992.42        0.4064         0.959      11
   3  -725.31256    968.254        0.1791         0.627      16
   4  -725.33535    972.312        0.0713        -0.006      12
   5  -725.32929    970.453         0.128        -0.209      13
   6  -725.34277    968.554         0.058         0.074      15
   7  -725.33323    965.438        0.1581          0.14      14
   8  -725.34617    965.883        0.1198         0.101      15
   9  -725.34405     965.34        0.1174         0.204      29
  10  -725.34612    969.852        0.1153        -0.004      14
  11  -725.34848     967.69        0.1071         0.014      12
  12  -725.31773    957.326        0.1789          0.29      21
  13  -725.34943    964.408        0.0925         0.127      14
  14  -725.35112    965.218         0.062         0.092      12
  15  -725.34604    966.673        0.1292         0.097      25
  16  -725.35399    967.714        0.0478         0.005      16
  17  -725.35074    965.982        0.0841         0.089      13
  18  -725.35489    965.142         0.043         0.125      13
  19  -725.35516     966.58        0.0564         0.087      13
  20    -725.356    967.897        0.0399         0.052      13
  21   -725.3577    967.608        0.0288         0.057      13

VASP's OSZICAR for S18, on the final 6×6×1 k-mesh:
       N       E                     dE             d eps       ncg     rms          rms(c)
DAV:   1    -0.725622928986E+03   -0.72562E+03   -0.90574E+00 15900   0.135E+01    0.365E+00
DAV:   2    -0.725445325667E+03    0.17760E+00   -0.94124E-01 18300   0.580E+00    0.196E+00
DAV:   3    -0.725438955415E+03    0.63703E-02   -0.18225E-01 18060   0.181E+00    0.120E+00
DAV:   4    -0.725439171566E+03   -0.21615E-03   -0.43530E-02 18180   0.125E+00    0.519E-01
DAV:   5    -0.725438311702E+03    0.85986E-03   -0.27189E-03 17730   0.289E-01    0.234E-01
DAV:   6    -0.725438059273E+03    0.25243E-03   -0.26506E-03 18375   0.279E-01    0.807E-02
DAV:   7    -0.725438129606E+03   -0.70332E-04   -0.20028E-04 16815   0.587E-02    0.394E-02
DAV:   8    -0.725438129244E+03    0.36150E-06   -0.25890E-05  9225   0.395E-02
   1 F= -.72543813E+03 E0= -.72543813E+03  d E =-.293425E-92

S22, as DFT relaxed it:
P1; a 4.015, b 4.074, c 59.161, α 90.8, β 90.3, γ 90.1
Hg 0.319 0.907 0.127
Hg 0.965 0.581 0.078
Hg 0.856 0.458 0.262
Hg 0.317 0.926 0.217
Hg 0.818 0.423 0.172
Hg 0.337 0.966 0.307
Xe 0.102 0.523 0.602
Xe 0.602 0.014 0.542
Xe 0.645 0.077 0.022
Xe 0.620 0.051 0.782
Xe 0.108 0.543 0.722
Xe 0.603 0.033 0.662
Xe 0.143 0.572 0.962
Xe 0.642 0.066 0.902
Xe 0.135 0.559 0.842
Xe 0.098 0.502 0.482
Xe 0.587 0.990 0.422
Xe 0.075 0.478 0.362
F 0.102 0.527 0.636
F 0.602 0.029 0.628
F 0.602 0.018 0.576
F 0.103 0.520 0.568
F 0.103 0.506 0.516
F 0.602 0.009 0.508
F 0.129 0.557 0.808
F 0.633 0.054 0.816
F 0.111 0.546 0.756
F 0.608 0.048 0.748
F 0.605 0.037 0.696
F 0.104 0.539 0.688
F 0.141 0.573 0.996
F 0.637 0.074 0.988
F 0.645 0.068 0.936
F 0.144 0.570 0.928
F 0.640 0.064 0.868
F 0.142 0.560 0.876
F 0.812 0.956 0.150
F 0.315 0.452 0.148
F 0.793 0.594 0.110
F 0.267 0.104 0.095
F 0.656 0.080 0.057
F 0.151 0.579 0.047
F 0.399 0.460 0.284
F 0.910 0.962 0.286
F 0.805 0.956 0.240
F 0.302 0.457 0.238
F 0.321 0.372 0.193
F 0.822 0.872 0.195
F 0.598 0.995 0.456
F 0.094 0.497 0.448
F 0.079 0.485 0.396
F 0.577 0.986 0.388
F 0.632 0.971 0.336
F 0.081 0.471 0.327
Hg has 2 to 8 F at 1.99–2.66 Å; Xe has 2 F at 2.01–2.05 Å.

The relaxation of S22 on the coarser k-mesh, printed by the script:
step   energy/eV  volume/Å³  force/(eV/Å)  pressure/GPa  cycles
   1  -725.20148    972.994        0.4191         1.457      10
   2  -725.17732    992.571         0.383         0.945      11
   3  -725.32998    972.804        0.1904         0.511      15
   4   -725.3152    969.335        0.2395        -0.208      13
   5  -725.33233    972.312        0.1344        -0.207      15
   6  -725.35441    971.201        0.0566        -0.071      14
   7  -725.35334    969.363        0.1186         0.197      19
   8  -725.35623    970.677        0.1004         0.137      20
   9  -725.36017    971.518         0.033         0.021      15
  10  -725.35826    967.918        0.0556          0.12      12
  11  -725.36227    967.707         0.046         0.083      12
  12  -725.36311    967.661        0.0214         0.054      12

VASP's OSZICAR for S22, on the final 6×6×1 k-mesh:
       N       E                     dE             d eps       ncg     rms          rms(c)
DAV:   1    -0.725628165136E+03   -0.72563E+03   -0.90645E+00 15960   0.135E+01    0.368E+00
DAV:   2    -0.725448923552E+03    0.17924E+00   -0.93280E-01 18450   0.570E+00    0.195E+00
DAV:   3    -0.725443891615E+03    0.50319E-02   -0.17932E-01 17715   0.177E+00    0.117E+00
DAV:   4    -0.725444370571E+03   -0.47896E-03   -0.45059E-02 18240   0.128E+00    0.513E-01
DAV:   5    -0.725443108192E+03    0.12624E-02   -0.27978E-03 17850   0.289E-01    0.237E-01
DAV:   6    -0.725442965498E+03    0.14269E-03   -0.25859E-03 18450   0.281E-01    0.848E-02
DAV:   7    -0.725443130182E+03   -0.16468E-03   -0.20189E-04 16590   0.559E-02    0.449E-02
DAV:   8    -0.725443130770E+03   -0.58766E-06   -0.20916E-05  8430   0.376E-02
   1 F= -.72544313E+03 E0= -.72544313E+03  d E =-.107158E-29

S27, as DFT relaxed it:
P1; a 4.065, b 4.072, c 39.217, α 91.4, β 91.4, γ 90.0
Hg 0.843 0.943 0.561
Hg 0.327 0.421 0.357
Hg 0.315 0.426 0.493
Hg 0.844 0.951 0.425
Xe 0.138 0.464 0.643
Xe 0.189 0.506 0.824
Xe 0.243 0.560 0.004
Xe 0.665 0.985 0.733
Xe 0.713 0.036 0.914
Xe 0.292 0.601 0.185
Xe 0.813 0.118 0.276
Xe 0.768 0.081 0.095
F 0.684 0.993 0.785
F 0.764 0.437 0.526
F 0.225 0.549 0.953
F 0.644 0.977 0.682
F 0.114 0.448 0.591
F 0.729 0.056 0.966
F 0.151 0.480 0.694
F 0.201 0.521 0.875
F 0.178 0.490 0.772
F 0.567 0.950 0.604
F 0.698 0.017 0.863
F 0.255 0.937 0.528
F 0.819 0.138 0.328
F 0.262 0.571 0.056
F 0.357 0.911 0.459
F 0.807 0.108 0.224
F 0.779 0.095 0.146
F 0.862 0.405 0.459
F 0.308 0.608 0.236
F 0.335 0.010 0.390
F 0.316 0.688 0.314
F 0.276 0.594 0.133
F 0.835 0.502 0.392
F 0.757 0.068 0.043
Hg has 2 or 8 F at 2.03–2.62 Å; Xe has 2 F at 2.01–2.05 Å.

The relaxation of S27 on the coarser k-mesh, printed by the script:
step   energy/eV  volume/Å³  force/(eV/Å)  pressure/GPa  cycles
   1  -483.42748    651.047        0.4006         1.492      10
   2  -483.41158    664.147         0.406         1.021      13
   3  -483.51733    651.108         0.144         0.337      15
   4  -483.50584    647.786        0.1053        -0.122      15
   5  -483.52674    649.874        0.0551         0.029      13
   6  -483.50719    648.681        0.0928         0.348      14
   7  -483.53527    648.793        0.0274         0.138      14

VASP's OSZICAR for S27, on the final 6×6×1 k-mesh:
       N       E                     dE             d eps       ncg     rms          rms(c)
DAV:   1    -0.483620587273E+03   -0.48362E+03   -0.60586E+00 10218   0.160E+01    0.244E+00
DAV:   2    -0.483587343383E+03    0.33244E-01   -0.48452E-01 11920   0.480E+00    0.175E+00
DAV:   3    -0.483579955481E+03    0.73879E-02   -0.10294E-01 11674   0.175E+00    0.815E-01
DAV:   4    -0.483580875537E+03   -0.92006E-03   -0.18267E-02 12000   0.100E+00    0.431E-01
DAV:   5    -0.483580991046E+03   -0.11551E-03   -0.22294E-03 11592   0.274E-01    0.174E-01
DAV:   6    -0.483581035499E+03   -0.44453E-04   -0.75730E-04 11792   0.216E-01    0.706E-02
DAV:   7    -0.483581066318E+03   -0.30819E-04   -0.89643E-05 10256   0.764E-02    0.233E-02
DAV:   8    -0.483581047604E+03    0.18714E-04   -0.19668E-05  5560   0.449E-02    0.146E-02
DAV:   9    -0.483581044630E+03    0.29736E-05   -0.12093E-05  5240   0.222E-02
   1 F= -.48358104E+03 E0= -.48358104E+03  d E =-.125553-108

S30, as DFT relaxed it:
Pbam; a 6.405, b 6.745, c 15.450, α 90.0, β 90.0, γ 90.0
Hg 4f 0.000 0.500 0.344
Xe 2c 0.000 0.500 0.000
Xe 4e 0.000 0.000 0.192
Xe 2b 0.000 0.000 0.500
F 4h 0.311 0.044 0.500
F 4g 0.501 0.702 0.000
F 8i 0.477 0.201 0.189
F 8i 0.782 0.715 0.346
Hg has 2 F at 2.01 Å; Xe has 2 F at 2.01–2.02 Å.

The relaxation of S30 on the coarser k-mesh, printed by the script:
step   energy/eV  volume/Å³  force/(eV/Å)  pressure/GPa  cycles
   1  -483.20893    671.153        0.3558         1.153      10
   2   -483.1982    657.803        0.3638         1.676      11
   3  -483.28435     668.42        0.0947         0.196      12
   4  -483.28517    666.595        0.0455        -0.091      12
   5  -483.29487    667.464        0.0101         0.026      13

VASP's OSZICAR for S30, on the final 4×4×2 k-mesh:
       N       E                     dE             d eps       ncg     rms          rms(c)
DAV:   1    -0.483433592763E+03   -0.48343E+03   -0.58518E+00  9464   0.147E+01    0.285E+00
DAV:   2    -0.483366731718E+03    0.66861E-01   -0.50483E-01 10872   0.407E+00    0.167E+00
DAV:   3    -0.483355360750E+03    0.11371E-01   -0.11791E-01 10864   0.167E+00    0.734E-01
DAV:   4    -0.483356174815E+03   -0.81406E-03   -0.38373E-02 10512   0.141E+00    0.446E-01
DAV:   5    -0.483355259704E+03    0.91511E-03   -0.21466E-03 10848   0.337E-01    0.241E-01
DAV:   6    -0.483355219252E+03    0.40452E-04   -0.21825E-03 11008   0.297E-01    0.727E-02
DAV:   7    -0.483355237584E+03   -0.18332E-04   -0.19033E-04  9952   0.994E-02    0.358E-02
DAV:   8    -0.483355226031E+03    0.11553E-04   -0.12716E-05  5344   0.352E-02    0.148E-02
DAV:   9    -0.483355237408E+03   -0.11377E-04   -0.10816E-05  4872   0.226E-02    0.987E-03
DAV:  10    -0.483355238375E+03   -0.96729E-06   -0.85600E-06  4528   0.236E-02
   1 F= -.48335524E+03 E0= -.48335524E+03  d E =-.560262E-29

XeF3, as DFT relaxed it:
P21/c; a 6.305, b 7.263, c 6.189, α 90.0, β 92.5, γ 90.0
Xe 2a 0.000 0.500 0.500
Xe 2d 0.500 0.500 0.000
F 4e 0.824 0.190 0.836
F 4e 0.211 0.098 0.526
F 4e 0.495 0.413 0.698
Xe has 2 or 4 F at 1.97–2.02 Å.

The relaxation of XeF3 on the coarser k-mesh, printed by the script:
step   energy/eV  volume/Å³  force/(eV/Å)  pressure/GPa  cycles
   1  -138.23113    308.864        0.2793        -1.436       9
   2    -138.263    302.724        0.2771         -1.25      10
   3   -138.3134    292.238        0.2061        -0.752      10
   4  -138.33948    282.158        0.1472        -0.067      11
   5  -138.34893    282.301         0.069         0.091      10
   6  -138.35501    285.336        0.0596         0.047      10
   7  -138.35717    285.811         0.022        -0.154       9
   8  -138.35927    283.812         0.033        -0.004      10
   9  -138.35966    283.157        0.0066         0.003      10

VASP's OSZICAR for XeF3, on the final 4×4×3 k-mesh:
       N       E                     dE             d eps       ncg     rms          rms(c)
DAV:   1    -0.138412063859E+03   -0.13841E+03   -0.18331E+00  3944   0.129E+01    0.136E+00
DAV:   2    -0.138360691951E+03    0.51372E-01   -0.24045E-01  4800   0.434E+00    0.612E-01
DAV:   3    -0.138359514914E+03    0.11770E-02   -0.39361E-02  5080   0.101E+00    0.381E-01
DAV:   4    -0.138359924097E+03   -0.40918E-03   -0.81333E-03  4816   0.102E+00    0.146E-01
DAV:   5    -0.138359592468E+03    0.33163E-03   -0.10781E-03  5080   0.325E-01    0.321E-02
DAV:   6    -0.138359639493E+03   -0.47025E-04   -0.27588E-04  4296   0.906E-02    0.194E-02
DAV:   7    -0.138359650488E+03   -0.10995E-04   -0.88237E-06  2768   0.275E-02    0.711E-03
DAV:   8    -0.138359651481E+03   -0.99236E-06   -0.42761E-06  2520   0.187E-02
   1 F= -.13835965E+03 E0= -.13835965E+03  d E =-.339097E-29

XeF4, as DFT relaxed it:
P21/c; a 4.733, b 5.705, c 6.770, α 90.0, β 121.2, γ 90.0
Xe 2a 0.000 0.500 0.500
F 4e 0.426 0.664 0.634
F 4e 0.058 0.021 0.309
Xe has 4 F at 1.97 Å.

The relaxation of XeF4 on the coarser k-mesh, printed by the script:
step  energy/eV  volume/Å³  force/(eV/Å)  pressure/GPa  cycles
   1  -76.43802    170.072        0.2395        -1.824       9
   2  -76.45627    166.691        0.2516        -1.609      10
   3  -76.50477    159.171        0.1824         -0.78      10
   4  -76.51612    153.066        0.1045         0.264      10
   5  -76.52663    155.322        0.0708         0.113      11
   6  -76.52687    158.503        0.0981         0.069      11
   7  -76.53098    157.189        0.0157        -0.048       9
   8  -76.53081    156.421        0.0211        -0.021      10

VASP's OSZICAR for XeF4, on the final 5×4×4 k-mesh:
       N       E                     dE             d eps       ncg     rms          rms(c)
DAV:   1    -0.765749183814E+02   -0.76575E+02   -0.10489E+00  4140   0.131E+01    0.118E+00
DAV:   2    -0.765309857924E+02    0.43933E-01   -0.14955E-01  4992   0.421E+00    0.467E-01
DAV:   3    -0.765311113871E+02   -0.12559E-03   -0.22197E-02  5084   0.863E-01    0.283E-01
DAV:   4    -0.765313175610E+02   -0.20617E-03   -0.36491E-03  5272   0.823E-01    0.882E-02
DAV:   5    -0.765312143799E+02    0.10318E-03   -0.49978E-04  5696   0.256E-01    0.311E-02
DAV:   6    -0.765312454708E+02   -0.31091E-04   -0.66779E-05  4488   0.727E-02    0.970E-03
DAV:   7    -0.765312507462E+02   -0.52754E-05   -0.62013E-06  3432   0.236E-02    0.294E-03
DAV:   8    -0.765312488866E+02    0.18596E-05   -0.97903E-07  2176   0.132E-02
   1 F= -.76531249E+02 E0= -.76531249E+02  d E =-.270583E-18

HgF, as DFT relaxed it:
I4/mmm; a 3.597, b 3.597, c 11.018, α 90.0, β 90.0, γ 90.0
Hg 4e 0.000 0.000 0.885
F 4e 0.000 0.000 0.690
Hg has 1 F at 2.16 Å.

The relaxation of HgF on the coarser k-mesh, printed by the script:
step   energy/eV  volume/Å³  force/(eV/Å)  pressure/GPa  cycles
   1   -108.4646     74.797        0.0744         -1.67      10
   2  -108.47809     73.308        0.0851        -0.978      11
   3  -108.48558      70.81        0.0143         0.342      12
   4    -108.486     71.286        0.0016          0.03      10

VASP's OSZICAR for HgF, on the final 7×7×4 k-mesh:
       N       E                     dE             d eps       ncg     rms          rms(c)
DAV:   1    -0.108519941760E+03   -0.10852E+03   -0.79383E-01  6920   0.105E+01    0.176E+00
DAV:   2    -0.108484002521E+03    0.35939E-01   -0.14795E-01  7736   0.744E+00    0.866E-01
DAV:   3    -0.108484261017E+03   -0.25850E-03   -0.14819E-02  7104   0.134E+00    0.515E-01
DAV:   4    -0.108483996002E+03    0.26502E-03   -0.14507E-03  7744   0.694E-01    0.126E-01
DAV:   5    -0.108483915807E+03    0.80195E-04   -0.43724E-04  7800   0.379E-01    0.501E-02
DAV:   6    -0.108483914711E+03    0.10961E-05   -0.49321E-05  7240   0.110E-01    0.201E-02
DAV:   7    -0.108483913547E+03    0.11648E-05   -0.28702E-06  4904   0.227E-02
   1 F= -.10848391E+03 E0= -.10848391E+03  d E =-.224150E-13

Hg2F5, as DFT relaxed it:
P-1; a 5.110, b 5.766, c 6.898, α 99.7, β 108.5, γ 90.1
Hg 2i 0.155 0.397 0.749
Hg 2i 0.388 0.090 0.223
F 2i 0.165 0.420 0.177
F 2i 0.018 0.087 0.822
F 2i 0.222 0.673 0.597
F 2i 0.631 0.819 0.428
F 2i 0.555 0.249 0.991
Hg has 6 or 7 F at 2.10–2.51 Å.

The relaxation of Hg2F5 on the coarser k-mesh, printed by the script:
step   energy/eV  volume/Å³  force/(eV/Å)  pressure/GPa  cycles
   1  -242.70239    199.116        0.1785        -0.978      10
   2  -242.75092    195.154        0.1659         -0.41      14
   3  -242.77913    188.923        0.1901         0.245      24
   4  -242.79195     189.65        0.0691          0.02      12
   5  -242.79631     190.77         0.061         0.314      11
   6   -242.8019    190.478        0.0224        -0.115      11
   7  -242.80229    189.595        0.0081         0.101      13

VASP's OSZICAR for Hg2F5, on the final 7×6×5 k-mesh:
       N       E                     dE             d eps       ncg     rms          rms(c)
DAV:   1    -0.242849551246E+03   -0.24285E+03   -0.32532E+00 25442   0.178E+01    0.255E+00
DAV:   2    -0.242829384744E+03    0.20167E-01   -0.16745E-01 31058   0.612E+00    0.185E+00
DAV:   3    -0.242827204221E+03    0.21805E-02   -0.29393E-02 28430   0.252E+00    0.111E+00
DAV:   4    -0.242827739390E+03   -0.53517E-03   -0.11141E-02 29544   0.111E+00    0.325E-01
DAV:   5    -0.242827492975E+03    0.24642E-03   -0.25208E-03 28442   0.603E-01    0.270E-01
DAV:   6    -0.242827486871E+03    0.61038E-05   -0.33452E-04 29056   0.253E-01    0.998E-02
DAV:   7    -0.242827470654E+03    0.16217E-04   -0.14904E-04 28826   0.140E-01    0.300E-02
DAV:   8    -0.242827483862E+03   -0.13207E-04   -0.68109E-06 13952   0.407E-02    0.172E-02
DAV:   9    -0.242827485598E+03   -0.17362E-05   -0.22101E-06 12298   0.222E-02
   1 F= -.24282749E+03 E0= -.24280363E+03  d E =-.477112E-01

HgF3, as DFT relaxed it:
Pm-3m; a 4.246, b 4.246, c 4.246, α 90.0, β 90.0, γ 90.0
Hg 1a 0.000 0.000 0.000
F 3d 0.000 0.500 0.000
Hg has 6 F at 2.12 Å.

The relaxation of HgF3 on the coarser k-mesh, printed by the script:
step  energy/eV  volume/Å³  force/(eV/Å)  pressure/GPa  cycles
   1  -62.04557     76.664             0         -0.15      19
   2  -62.04577     76.542             0        -0.055      13

VASP's OSZICAR for HgF3, on the final 8×8×8 k-mesh:
       N       E                     dE             d eps       ncg     rms          rms(c)
DAV:   1     0.654805149242E+03    0.65481E+03   -0.23168E+04  6720   0.112E+03
DAV:   2    -0.205358343194E+02   -0.67534E+03   -0.57628E+03  6752   0.500E+02
DAV:   3    -0.798818259053E+02   -0.59346E+02   -0.58833E+02 10768   0.156E+02
DAV:   4    -0.815520370128E+02   -0.16702E+01   -0.16693E+01  9008   0.270E+01
DAV:   5    -0.816417700045E+02   -0.89733E-01   -0.89731E-01 10800   0.632E+00
DAV:   6    -0.816424927947E+02   -0.72279E-03   -0.72279E-03  9104   0.494E-01    0.314E+01
DAV:   7    -0.627545155990E+02    0.18888E+02   -0.43727E+00  9552   0.270E+01    0.256E+01
DAV:   8    -0.620277644550E+02    0.72675E+00   -0.27813E+00 11856   0.246E+01    0.187E+01
DAV:   9    -0.621219999761E+02   -0.94236E-01   -0.41297E-01  8848   0.382E+00    0.140E+01
DAV:  10    -0.620339265185E+02    0.88073E-01   -0.61609E-01  9776   0.125E+01    0.138E+00
DAV:  11    -0.620248920790E+02    0.90344E-02   -0.49588E-02 10208   0.339E+00    0.486E-01
DAV:  12    -0.620247080307E+02    0.18405E-03   -0.46428E-03  9360   0.727E-01    0.717E-01
DAV:  13    -0.620253019726E+02   -0.59394E-03   -0.14988E-03  9648   0.509E-01    0.245E-01
DAV:  14    -0.620254079778E+02   -0.10601E-03   -0.17600E-04  9680   0.126E-01    0.100E-01
DAV:  15    -0.620254546417E+02   -0.46664E-04   -0.94204E-05  8688   0.118E-01    0.817E-02
DAV:  16    -0.620254819907E+02   -0.27349E-04   -0.37863E-05  9648   0.704E-02    0.297E-02
DAV:  17    -0.620254892956E+02   -0.73049E-05   -0.32588E-06  8528   0.182E-02    0.162E-02
DAV:  18    -0.620254896478E+02   -0.35223E-06   -0.38021E-06  9072   0.224E-02
   1 F= -.62025490E+02 E0= -.62022122E+02  d E =-.673486E-02  mag=     0.0001

HgF4, as DFT relaxed it:
Cmce; a 7.356, b 6.279, c 6.253, α 90.0, β 90.0, γ 90.0
Hg 4a 0.000 0.000 0.000
F 8d 0.260 0.000 0.000
F 8f 0.500 0.717 0.215
Hg has 4 F at 1.91–1.92 Å.

The relaxation of HgF4 on the coarser k-mesh, printed by the script:
step   energy/eV  volume/Å³  force/(eV/Å)  pressure/GPa  cycles
   1  -130.65121    152.939        0.0487        -0.789       9
   2  -130.66761    149.899        0.0719        -0.372      11
   3  -130.68138    144.315        0.0705         0.261      11
   4  -130.68205    144.086        0.0191         0.115      12
   5  -130.68215    144.416         0.009        -0.052      11

VASP's OSZICAR for HgF4, on the final 5×5×4 k-mesh:
       N       E                     dE             d eps       ncg     rms          rms(c)
DAV:   1    -0.130685011085E+03   -0.13069E+03   -0.17091E+00  4560   0.159E+01    0.174E+00
DAV:   2    -0.130682017065E+03    0.29940E-02   -0.74447E-02  5672   0.292E+00    0.111E+00
DAV:   3    -0.130681973021E+03    0.44044E-04   -0.81245E-03  4768   0.945E-01    0.485E-01
DAV:   4    -0.130682246125E+03   -0.27310E-03   -0.11757E-03  5024   0.310E-01    0.104E-01
DAV:   5    -0.130682235091E+03    0.11033E-04   -0.18806E-04  5520   0.172E-01    0.653E-02
DAV:   6    -0.130682231201E+03    0.38908E-05   -0.11529E-05  3488   0.363E-02    0.176E-02
DAV:   7    -0.130682236167E+03   -0.49668E-05   -0.31589E-06  2384   0.250E-02    0.679E-03
DAV:   8    -0.130682236959E+03   -0.79141E-06   -0.13698E-06  2352   0.114E-02
   1 F= -.13068224E+03 E0= -.13068224E+03  d E =-.371893E-33
